# A search for the easiest hydrolysis for F1-1: Ta5Sb4As5Se8N18

Its self-consistent runs, the preliminary ones and those for corrections included. Energies and band edges depend on the cutoff and k-points, and different programs and functionals share no zero
| Program | Functional | Cutoff (eV) | Cell | Å³/atom | k-points | Energy (eV) | Pressure (GPa) | Largest force (eV/Å) |
| --- | --- | --- | --- | --- | --- | --- | --- | --- |
| VASP | r2scan+rvv10 (spin) | 500 | N4 | 22.291 | 15 | −36.05273 |  | 0.8849 |
| VASP | r2scan+rvv10 | 600 | N4 | 20.298 | 9 | −36.10098 | 0.019 | 0.0264 |
| VASP | r2scan+rvv10 | 600 | N4 | 20.013 | 9 | −36.10137 | 0.050 | 0.0315 |
| VASP | r2scan+rvv10 | 600 | N4 | 20.013 | 39 | −36.10162 | −0.013 | 0.0309 |
| VASP | r2scan+rvv10 (spin) | 500 | As8Se12 | 28.548 | 6 | −286.93669 |  | 0.0771 |
| VASP | r2scan+rvv10 | 600 | As8Se12 | 26.401 | 4 | −287.04449 | 0.012 | 0.0068 |
| VASP | r2scan+rvv10 | 600 | As8Se12 | 26.401 | 17 | −287.13585 | −0.040 | 0.0973 |
| VASP | r2scan+rvv10 (spin) | 500 | Ta6N10 | 12.748 | 11 | −415.10349 |  | 0.1757 |
| VASP | r2scan+rvv10 | 600 | Ta6N10 | 12.735 | 8 | −415.10225 | 0.034 | 0.0127 |
| VASP | r2scan+rvv10 | 600 | Ta6N10 | 12.735 | 28 | −415.14950 | −0.035 | 0.0281 |
| VASP | r2scan+rvv10 (spin) | 500 | Sb8Se12 | 29.116 | 8 | −378.35969 |  | 0.1003 |
| VASP | r2scan+rvv10 | 600 | Sb8Se12 | 28.109 | 4 | −378.30953 | −0.009 | 0.0081 |
| VASP | r2scan+rvv10 | 600 | Sb8Se12 | 28.109 | 15 | −378.35303 | −0.009 | 0.0718 |
| VASP | r2scan+rvv10 | 600 | O1H2 | 650.000 | 1 | −15.06425 | −0.002 | 0.0013 |
| VASP | r2scan+rvv10 | 600 | O1H2 | 650.000 | 1 | −15.06427 | −0.002 | 0.0012 |
| VASP | r2scan+rvv10 | 600 | Se1H2 | 650.000 | 1 | −20.67330 | −0.001 | 0.0004 |
| VASP | r2scan+rvv10 (spin) | 500 | Ta4N4O4 | 10.707 | 15 | −288.76937 |  | 0.1475 |
| VASP | r2scan+rvv10 | 600 | Ta4N4O4 | 10.605 | 11 | −288.79460 | 0.111 | 0.0275 |
| VASP | r2scan+rvv10 | 600 | Ta4N4O4 | 10.605 | 52 | −288.80195 | 0.090 | 0.0311 |
